# A search for the voltage window for S57: K12Mg4Zn3Sn5F36

Its self-consistent runs, the preliminary ones and those for corrections included. Energies and band edges depend on the cutoff and k-points, and different programs and functionals share no zero
| Program | Functional | Cutoff (eV) | Cell | Å³/atom | k-points | Energy (eV) | Pressure (GPa) | Largest force (eV/Å) |
| --- | --- | --- | --- | --- | --- | --- | --- | --- |
| VASP | r2scan+rvv10 (spin) | 500 | K1Mg1F3 | 12.656 | 10 | −38.78097 |  | 0.0000 |
| VASP | r2scan+rvv10 | 600 | K1Mg1F3 | 12.374 | 8 | −38.78333 | −0.049 | 0.0000 |
| VASP | r2scan+rvv10 | 600 | K1Mg1F3 | 12.374 | 28 | −38.78333 | −0.046 | 0.0000 |
| VASP | r2scan+rvv10 (spin) | 500 | K8Sn8F24 | 18.954 | 6 | −436.73153 |  | 0.0994 |
| VASP | r2scan+rvv10 | 600 | K8Sn8F24 | 17.909 | 6 | −436.90097 | 0.053 | 0.0091 |
| VASP | r2scan+rvv10 | 600 | K8Sn8F24 | 17.909 | 19 | −436.89854 | −0.020 | 0.0091 |
| VASP | r2scan+rvv10 (spin) | 500 | K1Zn1F3 | 13.207 | 10 | −39.43371 |  | 0.0000 |
| VASP | r2scan+rvv10 | 600 | K1Zn1F3 | 13.108 | 8 | −39.42547 | −0.063 | 0.0000 |
| VASP | r2scan+rvv10 | 600 | K1Zn1F3 | 13.108 | 28 | −39.42582 | −0.052 | 0.0000 |
| VASP | r2scan+rvv10 (spin) | 500 | K1F1 | 18.802 | 10 | −16.90107 |  | 0.0000 |
| VASP | r2scan+rvv10 | 600 | K1F1 | 18.371 | 10 | −16.90203 | 0.036 | 0.0000 |
| VASP | r2scan+rvv10 | 600 | K1F1 | 18.371 | 29 | −16.90196 | 0.000 | 0.0000 |
| VASP | r2scan+rvv10 (spin) | 500 | K2Zn1F4 | 15.240 | 12 | −56.39888 |  | 0.0532 |
| VASP | r2scan+rvv10 | 600 | K2Zn1F4 | 15.018 | 8 | −56.39166 | −0.015 | 0.0034 |
| VASP | r2scan+rvv10 | 600 | K2Zn1F4 | 15.018 | 30 | −56.39115 | −0.002 | 0.0025 |
| VASP | r2scan+rvv10 (spin) | 500 | K3Mg2F7 | 13.787 | 10 | −94.50779 |  | 0.0552 |
| VASP | r2scan+rvv10 | 600 | K3Mg2F7 | 13.552 | 6 | −94.49548 | −0.018 | 0.0027 |
| VASP | r2scan+rvv10 | 600 | K3Mg2F7 | 13.552 | 21 | −94.49531 | −0.001 | 0.0017 |
| VASP | r2scan+rvv10 (spin) | 500 | K3Zn2F7 | 14.397 | 6 | −95.85639 |  | 0.0320 |
| VASP | r2scan+rvv10 | 600 | K3Zn2F7 | 14.200 | 6 | −95.83387 | 0.047 | 0.0055 |
| VASP | r2scan+rvv10 | 600 | K3Zn2F7 | 14.200 | 21 | −95.83540 | 0.025 | 0.0064 |
| VASP | r2scan+rvv10 (spin) | 500 | K4Mg3F10 | 13.428 | 6 | −133.28538 |  | 0.0427 |
| VASP | r2scan+rvv10 | 600 | K4Mg3F10 | 13.212 | 6 | −133.27951 | −0.002 | 0.0030 |
| VASP | r2scan+rvv10 | 600 | K4Mg3F10 | 13.212 | 15 | −133.27975 | −0.016 | 0.0027 |
| VASP | r2scan+rvv10 (spin) | 500 | K4Zn3F10 | 14.042 | 6 | −135.28574 |  | 0.0399 |
| VASP | r2scan+rvv10 | 600 | K4Zn3F10 | 13.868 | 6 | −135.26340 | 0.001 | 0.0061 |
| VASP | r2scan+rvv10 | 600 | K4Zn3F10 | 13.868 | 15 | −135.26216 | 0.032 | 0.0049 |
| VASP | r2scan+rvv10 (spin) | 500 | Mg2F4 | 10.788 | 20 | −42.61829 |  | 0.0567 |
| VASP | r2scan+rvv10 | 600 | Mg2F4 | 10.663 | 16 | −42.62235 | −0.072 | 0.0026 |
| VASP | r2scan+rvv10 | 600 | Mg2F4 | 10.663 | 63 | −42.62247 | −0.071 | 0.0030 |
| VASP | r2scan+rvv10 (spin) | 500 | Sn8F16 | 18.086 | 6 | −297.78426 |  | 0.1090 |
| VASP | r2scan+rvv10 | 600 | Sn8F16 | 16.640 | 6 | −297.94429 | 0.042 | 0.0142 |
| VASP | r2scan+rvv10 | 600 | Sn8F16 | 16.640 | 20 | −297.94739 | 0.076 | 0.0173 |
| VASP | r2scan+rvv10 (spin) | 500 | K2Sn1F6 | 15.207 | 12 | −84.74413 |  | 0.0206 |
| VASP | r2scan+rvv10 | 600 | K2Sn1F6 | 14.751 | 10 | −84.73742 | −0.027 | 0.0028 |
| VASP | r2scan+rvv10 | 600 | K2Sn1F6 | 14.751 | 26 | −84.73720 | −0.030 | 0.0027 |
| VASP | r2scan+rvv10 (spin) | 500 | Mg2F4 | 10.794 | 15 | −42.63151 |  | 0.0286 |
| VASP | r2scan+rvv10 | 600 | Mg2F4 | 10.663 | 12 | −42.62252 | −0.068 | 0.0003 |
| VASP | r2scan+rvv10 | 600 | Mg2F4 | 10.663 | 42 | −42.62253 | −0.066 | 0.0005 |
| VASP | r2scan+rvv10 (spin) | 500 | K6Sn12F30 | 18.760 | 6 | −551.45131 |  | 0.1247 |
| VASP | r2scan+rvv10 | 600 | K6Sn12F30 | 17.874 | 3 | −551.67979 | 0.027 | 0.0350 |
| VASP | r2scan+rvv10 | 600 | K6Sn12F30 | 17.874 | 14 | −551.67996 | 0.014 | 0.0347 |
| VASP | r2scan+rvv10 (spin) | 500 | K2Zn2F6 | 13.217 | 13 | −78.87913 |  | 0.0115 |
| VASP | r2scan+rvv10 | 600 | K2Zn2F6 | 13.086 | 8 | −78.85438 | 0.080 | 0.0015 |
| VASP | r2scan+rvv10 | 600 | K2Zn2F6 | 13.086 | 33 | −78.85469 | 0.093 | 0.0014 |
